# A search for the first reaction for S1: Zn3BP3O12

Its self-consistent runs, the preliminary ones and those for corrections included. Energies and band edges depend on the cutoff and k-points, and different programs and functionals share no zero
| Program | Functional | Cutoff (eV) | Cell | Å³/atom | k-points | Energy (eV) | Pressure (GPa) | Largest force (eV/Å) |
| --- | --- | --- | --- | --- | --- | --- | --- | --- |
| VASP | r2scan+rvv10 (spin) | 500 | B1P1O4 | 10.578 | 14 | −54.27957 |  | 0.0778 |
| VASP | r2scan+rvv10 | 600 | B1P1O4 | 10.249 | 14 | −54.29818 | 0.011 | 0.0051 |
| VASP | r2scan+rvv10 | 600 | B1P1O4 | 10.249 | 48 | −54.29821 | −0.064 | 0.0052 |
| VASP | r2scan+rvv10 (spin) | 500 | Zn4B6O13 | 9.021 | 4 | −206.47246 |  | 0.1612 |
| VASP | r2scan+rvv10 | 600 | Zn4B6O13 | 8.992 | 4 | −206.46932 | 0.078 | 0.0063 |
| VASP | r2scan+rvv10 | 600 | Zn4B6O13 | 8.992 | 10 | −206.47009 | 0.102 | 0.0051 |
| VASP | r2scan+rvv10 (spin) | 500 | Zn12P12O42 | 11.162 | 4 | −597.01555 |  | 0.3752 |
| VASP | r2scan+rvv10 | 600 | Zn12P12O42 | 10.908 | 4 | −597.24446 | −0.000 | 0.0108 |
| VASP | r2scan+rvv10 | 600 | Zn12P12O42 | 10.908 | 13 | −597.24611 | 0.113 | 0.0100 |
| VASP | r2scan+rvv10 (spin) | 500 | F4 | 16.223 | 26 | −11.47967 |  | 0.2208 |
| VASP | r2scan+rvv10 | 600 | F4 | 12.837 | 18 | −11.53377 | −0.118 | 0.0324 |
| VASP | r2scan+rvv10 | 600 | F4 | 12.972 | 21 | −11.53539 | −0.005 | 0.0042 |
| VASP | r2scan+rvv10 | 600 | F4 | 12.972 | 105 | −11.53543 | −0.077 | 0.0054 |
| VASP | r2scan+rvv10 (spin) | 500 | Mg2F4 | 10.788 | 20 | −42.61829 |  | 0.0567 |
| VASP | r2scan+rvv10 | 600 | Mg2F4 | 10.663 | 16 | −42.62235 | −0.072 | 0.0026 |
| VASP | r2scan+rvv10 | 600 | Mg2F4 | 10.663 | 63 | −42.62247 | −0.071 | 0.0030 |
| VASP | r2scan+rvv10 (spin) | 500 | Mg2F4 | 10.794 | 15 | −42.63151 |  | 0.0286 |
| VASP | r2scan+rvv10 | 600 | Mg2F4 | 10.663 | 12 | −42.62252 | −0.068 | 0.0003 |
| VASP | r2scan+rvv10 | 600 | Mg2F4 | 10.663 | 42 | −42.62253 | −0.066 | 0.0005 |
| VASP | r2scan+rvv10 (spin) | 500 | Mg4F8 | 10.657 | 12 | −85.18951 |  | 0.0199 |
| VASP | r2scan+rvv10 | 600 | Mg4F8 | 10.514 | 12 | −85.16950 | −0.092 | 0.0021 |
| VASP | r2scan+rvv10 | 600 | Mg4F8 | 10.514 | 39 | −85.16970 | −0.090 | 0.0026 |
| VASP | r2scan+rvv10 (spin) | 500 | Mg2Zn2F8 | 11.004 | 12 | −86.47923 |  | 0.0660 |
| VASP | r2scan+rvv10 | 600 | Mg2Zn2F8 | 10.881 | 12 | −86.44338 | −0.101 | 0.0021 |
| VASP | r2scan+rvv10 | 600 | Mg2Zn2F8 | 10.881 | 39 | −86.44449 | −0.123 | 0.0038 |
| VASP | r2scan+rvv10 (spin) | 500 | Mg8P8O28 | 10.971 | 6 | −388.60160 |  | 0.1487 |
| VASP | r2scan+rvv10 | 600 | Mg8P8O28 | 10.720 | 4 | −388.78906 | 0.082 | 0.0201 |
| VASP | r2scan+rvv10 | 600 | Mg8P8O28 | 10.720 | 20 | −388.79124 | 0.060 | 0.0216 |
| VASP | r2scan+rvv10 (spin) | 500 | Zn6B14F2O26 | 9.109 | 4 | −425.96383 |  | 0.2329 |
| VASP | r2scan+rvv10 | 600 | Zn6B14F2O26 | 9.033 | 4 | −425.97813 | 0.025 | 0.0174 |
| VASP | r2scan+rvv10 | 600 | Zn6B14F2O26 | 9.033 | 13 | −425.97929 | 0.022 | 0.0172 |
| VASP | r2scan+rvv10 (spin) | 500 | Zn8P4O16F4 | 10.960 | 8 | −279.90833 |  | 0.1310 |
| VASP | r2scan+rvv10 | 600 | Zn8P4O16F4 | 10.864 | 6 | −279.93533 | −0.027 | 0.0188 |
| VASP | r2scan+rvv10 | 600 | Zn8P4O16F4 | 10.864 | 21 | −279.93639 | −0.033 | 0.0193 |
